# Searches of neighbouring compositions: Y3Ga5B8O24

DFT here is VASP in r²SCAN+rVV10. “The potential” is a learned interatomic potential.

YGa5B6O18, as DFT relaxed it:
P-1; a 4.618, b 7.273, c 8.574, α 101.0, β 105.6, γ 90.4
Y 1b 0.000 0.000 0.500
Ga 2i 0.333 0.818 0.157
Ga 2i 0.667 0.670 0.833
Ga 1g 0.000 0.500 0.500
B 2i 0.163 0.424 0.837
B 2i 0.500 0.269 0.510
B 2i 0.826 0.079 0.156
O 2i 0.714 0.968 0.241
O 2i 0.131 0.082 0.168
O 2i 0.323 0.832 0.386
O 2i 0.935 0.678 0.064
O 2i 0.364 0.810 0.932
O 2i 0.538 0.573 0.162
O 2i 0.391 0.657 0.601
O 2i 0.795 0.721 0.492
O 2i 0.961 0.519 0.736
Y has 6 O at 2.21–2.24 Å; Ga has 6 O at 1.87–2.14 Å; B has 3 O at 1.36–1.39 Å.

The relaxation of YGa5B6O18 on the coarser k-mesh, printed by the script:
step   energy/eV  volume/Å³  force/(eV/Å)  pressure/GPa  cycles
   1  -298.70189    269.445        0.0912         1.761      23
   2  -298.72049    271.861        0.0071         0.012      13

VASP's OSZICAR for YGa5B6O18, on the final 5×3×3 k-mesh:
       N       E                     dE             d eps       ncg     rms          rms(c)
DAV:   1    -0.298765717452E+03   -0.29877E+03   -0.58460E+00  7728   0.181E+01    0.293E+00
DAV:   2    -0.298718733217E+03    0.46984E-01   -0.67472E-01  9680   0.675E+00    0.292E+00
DAV:   3    -0.298725181842E+03   -0.64486E-02   -0.12189E-01 10648   0.215E+00    0.281E+00
DAV:   4    -0.298731143560E+03   -0.59617E-02   -0.33683E-02 11072   0.192E+00    0.179E+00
DAV:   5    -0.298720765662E+03    0.10378E-01   -0.28221E-02 10672   0.828E-01    0.847E-01
DAV:   6    -0.298723121873E+03   -0.23562E-02   -0.69434E-03 10808   0.108E+00    0.400E-01
DAV:   7    -0.298722843269E+03    0.27860E-03   -0.15172E-03 11584   0.298E-01    0.248E-01
DAV:   8    -0.298722484981E+03    0.35829E-03   -0.29748E-04 10000   0.112E-01    0.972E-02
DAV:   9    -0.298722263598E+03    0.22138E-03   -0.22361E-05  6568   0.338E-02    0.199E-02
DAV:  10    -0.298722311550E+03   -0.47952E-04   -0.10847E-05  5792   0.369E-02    0.141E-02
DAV:  11    -0.298722292177E+03    0.19373E-04   -0.47354E-06  5872   0.224E-02    0.561E-03
DAV:  12    -0.298722275651E+03    0.16526E-04   -0.32940E-06  5704   0.126E-02    0.456E-03
DAV:  13    -0.298722287393E+03   -0.11742E-04   -0.21691E-06  5656   0.142E-02    0.473E-03
DAV:  14    -0.298722278683E+03    0.87104E-05   -0.14621E-06  5400   0.120E-02
   1 F= -.29872228E+03 E0= -.29872228E+03  d E =-.948780E-35

Y3GaB4O12, as DFT relaxed it:
R-3; a 4.852, b 4.852, c 32.065, α 90.0, β 90.0, γ 120.0
Y 3a 0.000 0.000 0.000
Y 6c 0.000 0.000 0.244
Ga 3b 0.333 0.667 0.167
B 6c 0.000 0.000 0.132
B 6c 0.333 0.667 0.289
O 18f 0.698 0.737 0.130
O 18f 0.054 0.381 0.289
Y has 6 O at 2.25–2.31 Å; Ga has 6 O at 2.00 Å; B has 3 O at 1.37–1.38 Å.

The relaxation of Y3GaB4O12 on the coarser k-mesh, printed by the script:
step   energy/eV  volume/Å³  force/(eV/Å)  pressure/GPa  cycles
   1  -232.28336    216.858        0.0813         0.839      11
   2  -232.28819    217.887        0.0029        -0.001      15

VASP's OSZICAR for Y3GaB4O12, on the final 6×6×2 k-mesh:
       N       E                     dE             d eps       ncg     rms          rms(c)
DAV:   1    -0.232311477904E+03   -0.23231E+03   -0.33649E+00  6632   0.155E+01    0.185E+00
DAV:   2    -0.232289731539E+03    0.21746E-01   -0.26675E-01  8440   0.379E+00    0.160E+00
DAV:   3    -0.232289170213E+03    0.56133E-03   -0.31240E-02  8712   0.969E-01    0.132E+00
DAV:   4    -0.232290118223E+03   -0.94801E-03   -0.59546E-03  8760   0.544E-01    0.813E-01
DAV:   5    -0.232288536603E+03    0.15816E-02   -0.41330E-03  8224   0.357E-01    0.222E-01
DAV:   6    -0.232288535205E+03    0.13986E-05   -0.13296E-03  8408   0.216E-01    0.183E-01
DAV:   7    -0.232288421820E+03    0.11338E-03   -0.13229E-04  9848   0.475E-02    0.113E-01
DAV:   8    -0.232288356923E+03    0.64897E-04   -0.11025E-05  6064   0.300E-02    0.623E-02
DAV:   9    -0.232288276271E+03    0.80652E-04   -0.24232E-05  7048   0.246E-02    0.635E-03
DAV:  10    -0.232288268634E+03    0.76377E-05   -0.32729E-06  4664   0.230E-02    0.619E-03
DAV:  11    -0.232288285828E+03   -0.17194E-04   -0.12548E-06  4704   0.133E-02    0.105E-02
DAV:  12    -0.232288274820E+03    0.11007E-04   -0.72119E-07  4680   0.589E-03    0.971E-04
DAV:  13    -0.232288275448E+03   -0.62789E-06   -0.42506E-07  4664   0.616E-03
   1 F= -.23228828E+03 E0= -.23228828E+03  d E =-.606810E-36

Y2GaB3O9, as DFT relaxed it:
P3; a 4.792, b 4.792, c 8.018, α 90.0, β 90.0, γ 120.0
Y 1c 0.667 0.333 0.349
Y 1b 0.333 0.667 0.985
Ga 1a 0.000 0.000 0.666
B 1a 0.000 0.000 0.169
B 1c 0.667 0.333 0.805
B 1b 0.333 0.667 0.526
O 3d 0.935 0.298 0.811
O 3d 0.713 0.715 0.169
O 3d 0.297 0.363 0.520
Y has 6 O at 2.25–2.31 Å; Ga has 6 O at 1.99 Å; B has 3 O at 1.37–1.38 Å.

The relaxation of Y2GaB3O9 on the coarser k-mesh, printed by the script:
step   energy/eV  volume/Å³  force/(eV/Å)  pressure/GPa  cycles
   1  -170.63817    158.692        0.0739         0.872      13
   2  -170.64204    159.486        0.0026        -0.075      11

VASP's OSZICAR for Y2GaB3O9, on the final 6×6×3 k-mesh:
       N       E                     dE             d eps       ncg     rms          rms(c)
DAV:   1    -0.170667990179E+03   -0.17067E+03   -0.24202E+00  4072   0.145E+01    0.183E+00
DAV:   2    -0.170643180429E+03    0.24810E-01   -0.24220E-01  5440   0.420E+00    0.162E+00
DAV:   3    -0.170643122059E+03    0.58370E-04   -0.29633E-02  5240   0.100E+00    0.132E+00
DAV:   4    -0.170643795815E+03   -0.67376E-03   -0.57024E-03  5528   0.591E-01    0.782E-01
DAV:   5    -0.170642220277E+03    0.15755E-02   -0.31155E-03  5208   0.347E-01    0.171E-01
DAV:   6    -0.170642274519E+03   -0.54242E-04   -0.10038E-03  4960   0.196E-01    0.163E-01
DAV:   7    -0.170642141274E+03    0.13325E-03   -0.78620E-05  5648   0.489E-02    0.693E-02
DAV:   8    -0.170642108960E+03    0.32314E-04   -0.72154E-06  3432   0.327E-02    0.422E-02
DAV:   9    -0.170642058506E+03    0.50454E-04   -0.47932E-06  3200   0.192E-02    0.515E-03
DAV:  10    -0.170642061150E+03   -0.26437E-05   -0.13634E-06  2704   0.129E-02
   1 F= -.17064206E+03 E0= -.17064206E+03  d E =-.184900E-27

YGa2B5O12, as DFT relaxed it:
P1; a 4.566, b 4.587, c 10.588, α 86.8, β 82.2, γ 60.6
Y 0.285 0.254 0.745
Ga 0.069 0.955 0.510
Ga 0.151 0.914 0.174
B 0.879 0.914 0.929
B 0.531 0.242 0.130
B 0.593 0.450 0.343
B 0.749 0.563 0.567
B 0.548 0.572 0.930
O 0.812 0.391 0.429
O 0.509 0.557 0.072
O 0.297 0.746 0.340
O 0.218 0.267 0.145
O 0.678 0.199 0.259
O 0.828 0.947 0.067
O 0.821 0.651 0.880
O 0.765 0.286 0.644
O 0.630 0.241 0.883
O 0.044 0.590 0.579
O 0.233 0.831 0.877
O 0.453 0.881 0.578
Y has 7 O at 2.27–2.67 Å; Ga has 5 O at 1.79–2.00 Å; B has 3 or 4 O at 1.36–1.62 Å.

The relaxation of YGa2B5O12 on the coarser k-mesh, printed by the script:
step   energy/eV  volume/Å³  force/(eV/Å)  pressure/GPa  cycles
   1  -200.63401    190.533          0.22         1.622      19
   2  -200.64816     191.19        0.0701         -0.04      12
   3  -200.59245    191.951        0.4247        -0.871      11
   4  -200.64946    191.415        0.0207        -0.014      11
   5  -200.64951     191.32        0.0048         0.153      12
   6  -200.64952    191.423        0.0077        -0.063      14

VASP's OSZICAR for YGa2B5O12, on the final 6×6×2 k-mesh:
       N       E                     dE             d eps       ncg     rms          rms(c)
DAV:   1    -0.200670005645E+03   -0.20067E+03   -0.37474E+00  8624   0.179E+01    0.198E+00
DAV:   2    -0.200650159669E+03    0.19846E-01   -0.43543E-01 11816   0.631E+00    0.255E+00
DAV:   3    -0.200654583517E+03   -0.44238E-02   -0.50658E-02 12000   0.134E+00    0.266E+00
DAV:   4    -0.200656533438E+03   -0.19499E-02   -0.60350E-03 13128   0.545E-01    0.239E+00
DAV:   5    -0.200651173986E+03    0.53595E-02   -0.19676E-02 12352   0.159E+00    0.353E+00
DAV:   6    -0.200648703488E+03    0.24705E-02   -0.14572E-02 10928   0.986E-01    0.939E-01
DAV:   7    -0.200648820316E+03   -0.11683E-03   -0.19494E-03 12304   0.272E-01    0.952E-01
DAV:   8    -0.200648841267E+03   -0.20952E-04   -0.18617E-04 12360   0.792E-02    0.843E-01
DAV:   9    -0.200648810873E+03    0.30394E-04   -0.13322E-05  7560   0.295E-02    0.823E-01
DAV:  10    -0.200649559072E+03   -0.74820E-03   -0.25069E-03 11520   0.568E-01    0.144E-01
DAV:  11    -0.200649709087E+03   -0.15002E-03   -0.46218E-04 10096   0.120E-01    0.187E-01
DAV:  12    -0.200649710584E+03   -0.14967E-05   -0.12813E-05  7712   0.303E-02
   1 F= -.20064971E+03 E0= -.20064971E+03  d E =-.176957E-40

YBO3, as DFT relaxed it:
Cmcm; a 11.311, b 6.522, c 8.815, α 90.0, β 90.0, γ 90.0
Y 8e 0.670 0.000 0.500
Y 4a 0.000 0.000 0.500
B 8g 0.879 0.787 0.750
B 4c 0.000 0.424 0.750
O 8g 0.609 0.943 0.250
O 4c 0.000 0.117 0.250
O 16h 0.825 0.158 0.108
O 8f 0.000 0.685 0.106
Y has 8 O at 2.24–2.46 Å; B has 4 O at 1.44–1.51 Å.

The relaxation of YBO3 on the coarser k-mesh, printed by the script:
step   energy/eV  volume/Å³  force/(eV/Å)  pressure/GPa  cycles
   1  -370.60416    327.506        0.0958         -1.11       9
   2  -370.61446    325.123        0.0045         0.011      12

VASP's OSZICAR for YBO3, on the final 4×4×3 k-mesh:
       N       E                     dE             d eps       ncg     rms          rms(c)
DAV:   1    -0.370659193059E+03   -0.37066E+03   -0.62146E+00  4608   0.162E+01    0.230E+00
DAV:   2    -0.370619000567E+03    0.40192E-01   -0.32042E-01  5616   0.297E+00    0.115E+00
DAV:   3    -0.370614835472E+03    0.41651E-02   -0.95882E-02  5672   0.139E+00    0.850E-01
DAV:   4    -0.370614209696E+03    0.62578E-03   -0.15040E-02  5488   0.663E-01    0.438E-01
DAV:   5    -0.370614374386E+03   -0.16469E-03   -0.27802E-03  5136   0.254E-01    0.780E-02
DAV:   6    -0.370614434469E+03   -0.60082E-04   -0.43005E-04  6328   0.109E-01    0.552E-02
DAV:   7    -0.370614425880E+03    0.85886E-05   -0.68275E-05  5328   0.455E-02
   1 F= -.37061443E+03 E0= -.37061443E+03  d E =-.741791E-44

Y2B4O9, as DFT relaxed it:
P-1; a 6.128, b 6.386, c 7.456, α 102.7, β 97.2, γ 102.5
Y 2i 0.451 0.908 0.714
Y 2i 0.112 0.323 0.641
B 2i 0.996 0.145 0.189
B 2i 0.375 0.643 0.350
B 2i 0.267 0.665 0.019
B 2i 0.339 0.317 0.072
O 2i 0.581 0.818 0.446
O 2i 0.765 0.264 0.788
O 2i 0.779 0.407 0.523
O 2i 0.865 0.286 0.144
O 2i 0.539 0.539 0.748
O 2i 0.775 0.573 0.041
O 2i 0.812 0.872 0.882
O 2i 0.067 0.954 0.675
O 2i 0.497 0.210 0.979
Y has 9 or 10 O at 2.25–2.62 Å; B has 3 or 4 O at 1.36–1.55 Å.

The relaxation of Y2B4O9 on the coarser k-mesh, printed by the script:
step   energy/eV  volume/Å³  force/(eV/Å)  pressure/GPa  cycles
   1  -337.02262    275.666         0.119        -0.881       9
   2  -337.04366    273.215        0.0379         0.011      11

VASP's OSZICAR for Y2B4O9, on the final 4×4×3 k-mesh:
       N       E                     dE             d eps       ncg     rms          rms(c)
DAV:   1    -0.337163317239E+03   -0.33716E+03   -0.57122E+00  8528   0.162E+01    0.299E+00
DAV:   2    -0.337048769702E+03    0.11455E+00   -0.41652E-01  9384   0.499E+00    0.127E+00
DAV:   3    -0.337046533739E+03    0.22360E-02   -0.13883E-01  9496   0.180E+00    0.878E-01
DAV:   4    -0.337046009293E+03    0.52445E-03   -0.18342E-02  9640   0.929E-01    0.424E-01
DAV:   5    -0.337046139244E+03   -0.12995E-03   -0.44471E-03  7576   0.323E-01    0.156E-01
DAV:   6    -0.337046059044E+03    0.80200E-04   -0.77025E-04  9752   0.208E-01    0.492E-02
DAV:   7    -0.337046076773E+03   -0.17730E-04   -0.91118E-05  9328   0.479E-02    0.227E-02
DAV:   8    -0.337046070098E+03    0.66752E-05   -0.17347E-05  5024   0.360E-02
   1 F= -.33704607E+03 E0= -.33704607E+03  d E =-.460200E-44

YB5O9, as DFT relaxed it:
P21/c; a 6.301, b 11.295, c 7.961, α 90.0, β 105.4, γ 90.0
Y 4e 0.755 0.182 0.145
B 4e 0.794 0.876 0.085
B 4e 0.873 0.473 0.256
B 4e 0.762 0.746 0.326
B 4e 0.714 0.056 0.450
B 4e 0.496 0.904 0.221
O 4e 0.908 0.987 0.160
O 4e 0.882 0.781 0.215
O 4e 0.794 0.518 0.090
O 4e 0.851 0.652 0.426
O 4e 0.771 0.172 0.450
O 4e 0.745 0.400 0.326
O 4e 0.559 0.885 0.060
O 4e 0.580 0.016 0.296
O 4e 0.570 0.799 0.336
Y has 9 O at 2.28–2.71 Å; B has 3 or 4 O at 1.36–1.49 Å.

The relaxation of YB5O9 on the coarser k-mesh, printed by the script:
step   energy/eV  volume/Å³  force/(eV/Å)  pressure/GPa  cycles
   1  -605.77159    565.585        0.1462        -1.939       9
   2  -605.93673     554.34        0.1679          -0.5      11
   3  -605.99428    545.814        0.3014        -0.322      11
   4  -606.00276    545.539        0.1352         0.134       9
   5  -606.01742    546.469         0.035         0.105      10
   6  -606.01927     546.11        0.0385        -0.121      10

VASP's OSZICAR for YB5O9, on the final 4×3×2 k-mesh:
       N       E                     dE             d eps       ncg     rms          rms(c)
DAV:   1    -0.606242997216E+03   -0.60624E+03   -0.11288E+01  8475   0.173E+01    0.350E+00
DAV:   2    -0.606025085064E+03    0.21791E+00   -0.69345E-01  9420   0.463E+00    0.167E+00
DAV:   3    -0.606021078146E+03    0.40069E-02   -0.26883E-01  9735   0.185E+00    0.976E-01
DAV:   4    -0.606020059598E+03    0.10185E-02   -0.31218E-02  9435   0.924E-01    0.521E-01
DAV:   5    -0.606020744337E+03   -0.68474E-03   -0.79080E-03  8385   0.332E-01    0.238E-01
DAV:   6    -0.606020412723E+03    0.33161E-03   -0.19501E-03  9840   0.234E-01    0.523E-02
DAV:   7    -0.606020446357E+03   -0.33634E-04   -0.18585E-04  9345   0.605E-02    0.371E-02
DAV:   8    -0.606020431264E+03    0.15093E-04   -0.24844E-05  4425   0.279E-02
   1 F= -.60602043E+03 E0= -.60602043E+03  d E =-.284335E-36

Y2O3, as DFT relaxed it:
Ia-3; a 10.588, b 10.588, c 10.588, α 90.0, β 90.0, γ 90.0
Y 24d 0.250 0.218 0.500
Y 8a 0.000 0.000 0.500
O 48e 0.402 0.359 0.870
Y has 6 O at 2.24–2.33 Å.

The relaxation of Y2O3 on the coarser k-mesh, printed by the script:
step   energy/eV  volume/Å³  force/(eV/Å)  pressure/GPa  cycles
   1  -616.44418    597.263        0.0332        -0.907       9
   2  -616.45458    593.536         0.003         0.051      12

VASP's OSZICAR for Y2O3, on the final 3×3×3 k-mesh:
       N       E                     dE             d eps       ncg     rms          rms(c)
DAV:   1    -0.616448539878E+03   -0.61645E+03   -0.84594E+00  2016   0.150E+01    0.212E+00
DAV:   2    -0.616458746105E+03   -0.10206E-01   -0.33762E-01  2504   0.202E+00    0.140E+00
DAV:   3    -0.616455932795E+03    0.28133E-02   -0.64792E-02  2344   0.772E-01    0.119E+00
DAV:   4    -0.616455476061E+03    0.45673E-03   -0.78230E-03  2424   0.336E-01    0.768E-01
DAV:   5    -0.616455606528E+03   -0.13047E-03   -0.84654E-03  2648   0.387E-01    0.243E-01
DAV:   6    -0.616455427039E+03    0.17949E-03   -0.80068E-04  2336   0.106E-01    0.813E-02
DAV:   7    -0.616455415706E+03    0.11333E-04   -0.10052E-04  2160   0.347E-02
   1 F= -.61645542E+03 E0= -.61645542E+03  d E =-.531069E-42

Ga2O3, as DFT relaxed it:
C2/m; a 12.222, b 3.039, c 5.808, α 90.0, β 103.8, γ 90.0
Ga 4i 0.341 0.000 0.686
Ga 4i 0.409 0.500 0.205
O 4i 0.004 0.500 0.745
O 4i 0.327 0.500 0.438
O 4i 0.166 0.000 0.109
Ga has 4 or 6 O at 1.83–2.07 Å.

The relaxation of Ga2O3 on the coarser k-mesh, printed by the script:
step  energy/eV  volume/Å³  force/(eV/Å)  pressure/GPa  cycles
   1  -99.74777     105.05        0.0953        -0.408      17
   2  -99.74947    104.726        0.0122         0.022      13

VASP's OSZICAR for Ga2O3, on the final 8×4×4 k-mesh:
       N       E                     dE             d eps       ncg     rms          rms(c)
DAV:   1    -0.997614120496E+02   -0.99761E+02   -0.30247E+00  9912   0.237E+01    0.363E+00
DAV:   2    -0.997462202524E+02    0.15192E-01   -0.45329E-01  9901   0.142E+01    0.289E+00
DAV:   3    -0.997534266803E+02   -0.72064E-02   -0.11976E-01  9965   0.482E+00    0.223E+00
DAV:   4    -0.997522765514E+02    0.11501E-02   -0.33390E-02 10845   0.389E+00    0.597E-01
DAV:   5    -0.997512183912E+02    0.10582E-02   -0.89449E-03 10850   0.184E+00    0.139E-01
DAV:   6    -0.997517642633E+02   -0.54587E-03   -0.28336E-03 10056   0.416E-01    0.154E-01
DAV:   7    -0.997512888260E+02    0.47544E-03   -0.20576E-04 10426   0.202E-01    0.132E-01
DAV:   8    -0.997514506840E+02   -0.16186E-03   -0.54677E-05 10429   0.944E-02    0.755E-02
DAV:   9    -0.997514993051E+02   -0.48621E-04   -0.34409E-05  9304   0.106E-01    0.369E-02
DAV:  10    -0.997515338469E+02   -0.34542E-04   -0.81272E-06  7008   0.274E-02    0.173E-02
DAV:  11    -0.997515446838E+02   -0.10837E-04   -0.13811E-06  5772   0.352E-02    0.903E-03
DAV:  12    -0.997515434157E+02    0.12681E-05   -0.79443E-07  5855   0.233E-02
   1 F= -.99751543E+02 E0= -.99751543E+02  d E =-.266897E-24

B2O3, as DFT relaxed it:
Cmc21; a 7.787, b 4.596, c 4.124, α 90.0, β 90.0, γ 90.0
B 8b 0.664 0.339 0.432
O 4a 0.000 0.750 0.502
O 8b 0.293 0.631 0.580
B has 4 O at 1.38–1.51 Å.

The relaxation of B2O3 on the coarser k-mesh, printed by the script:
step  energy/eV  volume/Å³  force/(eV/Å)  pressure/GPa  cycles
   1  -89.48263      74.31        0.0625        -0.774       8
   2  -89.48444     73.675        0.0291        -0.031       9
   3  -89.48498     73.806        0.0028         0.015       9

VASP's OSZICAR for B2O3, on the final 6×6×6 k-mesh:
       N       E                     dE             d eps       ncg     rms          rms(c)
DAV:   1    -0.894939209187E+02   -0.89494E+02   -0.18401E+00  5272   0.190E+01    0.110E+00
DAV:   2    -0.894844545550E+02    0.94664E-02   -0.88854E-02  6264   0.454E+00    0.586E-01
DAV:   3    -0.894848408079E+02   -0.38625E-03   -0.20104E-02  6680   0.136E+00    0.250E-01
DAV:   4    -0.894852429866E+02   -0.40218E-03   -0.37626E-03  6752   0.135E+00    0.137E-01
DAV:   5    -0.894849181009E+02    0.32489E-03   -0.10006E-03  6608   0.659E-01    0.170E-02
DAV:   6    -0.894849621139E+02   -0.44013E-04   -0.33806E-04  6504   0.132E-01    0.256E-02
DAV:   7    -0.894849564926E+02    0.56213E-05   -0.17008E-05  6088   0.830E-02    0.844E-03
DAV:   8    -0.894849565793E+02   -0.86728E-07   -0.44183E-06  3600   0.267E-02
   1 F= -.89484957E+02 E0= -.89484957E+02  d E =-.512588E-11

The lowest states of the two searches for YBO3, in the potential:
group  atoms  Å³/atom  meV/atom
P-1       20    10.96       0.0
P-1       20    10.96       0.0
P21/c     40    11.73       0.0
P21/c     40    11.73       0.0
P-1       20    11.24       3.5
P-1       20    11.24       3.5
Pna21     60    11.70       4.8
P21       60    11.68       4.8
P21       60    11.68       4.8
P21       60    11.71       6.1
P21/c     20    11.32       7.3
P21/c     20    11.32       7.3

The lowest of them:
P-1; a 6.099, b 6.334, c 6.341, α 92.3, β 107.8, γ 108.1
Y 2i 0.940 0.221 0.318
Y 2i 0.447 0.657 0.230
B 2i 0.522 0.786 0.739
B 2i 0.985 0.267 0.779
O 2i 0.591 0.369 0.144
O 2i 0.882 0.839 0.296
O 2i 0.869 0.385 0.627
O 2i 0.463 0.975 0.725
O 2i 0.653 0.716 0.625
O 2i 0.056 0.740 0.024
Y has 8 O at 2.20–2.57 Å; B has 3 O at 1.34–1.40 Å.

The lowest states of the two searches for GaBO3, in the potential:
group    atoms  Å³/atom  meV/atom
R-3c        10     8.45       0.0
R-3c        10     8.45       0.0
P212121     20     9.55      34.2
P212121     20     9.55      34.2
Pna21       20     9.49      36.5
Pna21       20     9.48      36.5
R32         20     8.52      43.6
R3          20     8.72      44.0
R3          20     8.72      44.0
P3          20     8.74      46.0
P3          20     8.74      46.0
P-62c       20     8.98      46.8

The lowest of them:
R-3c; a 4.554, b 4.554, c 14.106, α 90.0, β 90.0, γ 120.0
Ga 6b 0.667 0.333 0.333
B 6a 0.000 0.000 0.250
O 18e 0.302 0.000 0.250
Ga has 6 O at 1.98 Å; B has 3 O at 1.37 Å.

The lowest states of the two searches for Y2GaB3O9, in the potential:
group  atoms  Å³/atom  meV/atom
P3        15    10.58       0.0
P3        15    10.58       0.0
P-1       30    10.54       6.0
P-1       60    10.46       6.2
R3        15    10.62      10.0
R3        15    10.62      10.0
P-1       30    10.55      14.7
P1        60    10.49      15.5
P1        60    10.48      16.0
P1        60    10.42      20.1
P1        60    10.41      20.8
P-1       60    10.51      22.6

The lowest of them:
P3; a 4.782, b 4.782, c 8.015, α 90.0, β 90.0, γ 120.0
Y 1c 0.667 0.333 0.349
Y 1b 0.333 0.667 0.985
Ga 1a 0.000 0.000 0.665
B 1a 0.000 0.000 0.170
B 1c 0.667 0.333 0.804
B 1b 0.333 0.667 0.527
O 3d 0.935 0.298 0.811
O 3d 0.712 0.715 0.169
O 3d 0.297 0.363 0.520
Y has 6 O at 2.25–2.31 Å; Ga has 6 O at 1.98 Å; B has 3 O at 1.37–1.38 Å.

The lowest states of the two searches for Y3GaB4O12, in the potential:
group  atoms  Å³/atom  meV/atom
R-3       20    10.84       0.0
R-3       20    10.84       0.0
P-1       40    10.76       6.5
R-3       40    10.87       6.7
P-1       20    10.74       7.3
P-1       20    10.74       7.3
P-3       20    10.88       7.5
P-3       20    10.88       7.5
R3        20    10.88       7.6
R3        40    10.87       7.7
R3        20    10.88      12.2
P1        20    10.88      12.2

The lowest of them:
R-3; a 4.840, b 4.840, c 32.074, α 90.0, β 90.0, γ 120.0
Y 3a 0.000 0.000 0.000
Y 6c 0.667 0.333 0.089
Ga 3b 0.333 0.667 0.167
B 6c 0.667 0.333 0.201
B 6c 0.333 0.667 0.044
O 18f 0.628 0.597 0.203
O 18f 0.339 0.953 0.044
Y has 6 O at 2.25–2.31 Å; Ga has 6 O at 1.99 Å; B has 3 O at 1.37–1.38 Å.

The lowest states of the two searches for YGa4B5O15, in the potential:
group  atoms  Å³/atom  meV/atom
P-1       50     9.09       0.0
P-1       50     9.07       6.3
P1        50     9.07       9.2
P1        50     9.07       9.2
P1        50     9.08      10.7
P1        50     9.08      10.7
P-1       50     9.09      13.1
P-1       50     9.09      13.1
P1        50     9.07      45.7
P1        50     9.14      50.2
P1        50     9.23      57.6
P-1       50     9.47      58.8

The lowest of them:
P-1; a 7.251, b 7.993, c 8.646, α 81.1, β 79.1, γ 68.1
Y 2i 0.095 0.204 0.598
Ga 2i 0.788 0.594 0.812
Ga 2i 0.297 0.603 0.801
Ga 2i 0.593 0.196 0.614
Ga 1a 0.000 0.000 0.000
Ga 1d 0.500 0.000 0.000
B 2i 0.358 0.701 0.092
B 2i 0.146 0.305 0.908
B 2i 0.459 0.891 0.704
B 2i 0.939 0.897 0.719
B 2i 0.274 0.500 0.490
O 2i 0.636 0.567 0.376
O 2i 0.784 0.578 0.042
O 2i 0.581 0.478 0.845
O 2i 0.427 0.167 0.175
O 2i 0.584 0.179 0.849
O 2i 0.413 0.068 0.639
O 2i 0.213 0.122 0.956
O 2i 0.998 0.012 0.783
O 2i 0.177 0.030 0.399
O 2i 0.235 0.760 0.976
O 2i 0.384 0.782 0.645
O 2i 0.226 0.677 0.434
O 2i 0.008 0.713 0.760
O 2i 0.794 0.605 0.580
O 2i 0.988 0.631 0.198
Y has 6 O at 2.22–2.25 Å; Ga has 6 O at 1.87–2.20 Å; B has 3 O at 1.36–1.38 Å.

The lowest states of the two searches for YGa5B6O18, in the potential:
group  atoms  Å³/atom  meV/atom
P-1       30     8.98       0.0
P-1       30     8.98       0.0
P-1       60     8.97       0.5
P-1       60     8.97       1.3
P-1       60     8.96       2.9
P1        60     8.97       3.4
P1        60     8.97       3.4
P-1       30     8.97       6.3
P-1       30     8.97       6.3
P1        60     8.97       6.6
P1        60     8.97       6.6
C2        60     8.97       7.3

The lowest of them:
P-1; a 4.604, b 7.255, c 8.547, α 101.0, β 105.5, γ 90.4
Y 1b 0.000 0.000 0.500
Ga 2i 0.334 0.818 0.157
Ga 2i 0.668 0.670 0.833
Ga 1g 0.000 0.500 0.500
B 2i 0.163 0.424 0.837
B 2i 0.500 0.270 0.510
B 2i 0.826 0.079 0.156
O 2i 0.714 0.968 0.241
O 2i 0.132 0.083 0.168
O 2i 0.323 0.832 0.385
O 2i 0.935 0.679 0.064
O 2i 0.365 0.809 0.933
O 2i 0.537 0.573 0.162
O 2i 0.391 0.657 0.601
O 2i 0.796 0.721 0.492
O 2i 0.960 0.519 0.736
Y has 6 O at 2.21–2.24 Å; Ga has 6 O at 1.87–2.14 Å; B has 3 O at 1.36–1.39 Å.

The lowest states of the two searches for YGaB4O9, in the potential:
group  atoms  Å³/atom  meV/atom
P1        30    10.23       0.0
P1        15     8.97       1.5
P1        15     8.97       1.5
P1        15     8.88       3.8
P1        15     8.88       3.8
P1        15     8.93       5.2
P1        15     8.93       5.2
P1        15     9.76       8.0
P1        15     9.97       8.4
P1        30    11.41      10.7
P1        15     9.27      12.6
P1        30    10.48      14.1

The lowest of them:
P1; a 6.369, b 6.441, c 8.371, α 87.1, β 87.9, γ 63.6
Y 0.706 0.621 0.250
Y 0.305 0.304 0.786
Ga 0.678 0.626 0.722
Ga 0.360 0.297 0.249
B 0.555 0.439 0.988
B 0.987 0.766 0.889
B 0.323 0.854 0.908
B 0.217 0.667 0.425
B 0.027 0.416 0.498
B 0.807 0.960 0.379
B 0.058 0.040 0.539
B 0.932 0.106 0.019
O 0.779 0.582 0.516
O 0.385 0.351 0.034
O 0.478 0.683 0.026
O 0.182 0.510 0.546
O 0.192 0.750 0.829
O 0.998 0.777 0.320
O 0.464 0.912 0.789
O 0.609 0.398 0.818
O 0.931 0.593 0.850
O 0.596 0.009 0.310
O 0.418 0.528 0.328
O 0.069 0.341 0.331
O 0.248 0.849 0.497
O 0.080 0.216 0.612
O 0.830 0.080 0.503
O 0.776 0.311 0.085
O 0.855 0.941 0.990
O 0.155 0.073 0.980
Y has 7 or 8 O at 2.23–2.68 Å; Ga has 4 O at 1.82–1.89 Å; B has 3 or 4 O at 1.34–1.54 Å.

The lowest states of the two searches for YGa2B5O12, in the potential:
group  atoms  Å³/atom  meV/atom
P1        20     9.53       0.0
P1        20     9.54       1.1
P1        20     9.50       4.7
P1        20     9.50       4.7
P1        20     9.49       5.9
P1        40     9.62       7.7
P1        40     9.52       8.0
P1        20     9.52       9.1
P1        20     9.51       9.1
P1        40     9.54       9.1
P1        20    10.39      14.9
P1        20     9.53      17.3

The lowest of them:
P1; a 4.561, b 4.579, c 10.567, α 87.0, β 82.5, γ 60.6
Y 0.283 0.254 0.745
Ga 0.068 0.953 0.512
Ga 0.153 0.916 0.173
B 0.879 0.914 0.929
B 0.534 0.243 0.130
B 0.591 0.451 0.343
B 0.748 0.560 0.566
B 0.547 0.572 0.930
O 0.808 0.389 0.431
O 0.508 0.559 0.072
O 0.294 0.747 0.340
O 0.221 0.266 0.146
O 0.682 0.202 0.257
O 0.831 0.949 0.067
O 0.820 0.650 0.881
O 0.767 0.284 0.645
O 0.629 0.241 0.884
O 0.043 0.589 0.578
O 0.232 0.830 0.877
O 0.452 0.880 0.579
Y has 7 O at 2.27–2.65 Å; Ga has 5 O at 1.78–2.00 Å; B has 3 or 4 O at 1.36–1.59 Å.

The lowest states of the two searches for Y2Ga2B2O9, in the potential:
group  atoms  Å³/atom  meV/atom
P-1       15     9.91       0.0
P-1       15     9.91       0.0
P-1       30    10.74       2.7
P-1       30    11.07       7.3
P1        15    11.11      12.2
P-1       30    11.14      12.3
P-1       30    10.35      14.0
P-1       30    10.08      18.3
P1        30    11.64      21.0
P1        30    11.95      21.9
P1        30    11.39      22.4
P1        60    11.68      26.1

The lowest of them:
P-1; a 5.139, b 5.272, c 6.232, α 76.9, β 69.5, γ 71.4
Y 2i 0.823 0.605 0.274
Ga 2i 0.613 0.208 0.073
B 2i 0.226 0.917 0.451
O 2i 0.743 0.537 0.949
O 1a 0.000 0.000 0.000
O 2i 0.581 0.083 0.781
O 2i 0.391 0.751 0.606
O 2i 0.029 0.193 0.512
Y has 8 O at 2.17–2.57 Å; Ga has 6 O at 1.89–2.14 Å; B has 4 O at 1.44–1.53 Å.

The lowest states of the two searches for YGa2BO6, in the potential:
group  atoms  Å³/atom  meV/atom
P21       20    10.11       0.0
P21       20    10.11       0.0
P-1       20    11.51       0.7
P-1       20    10.29       7.5
P-1       20    10.29       7.5
P-1       20    10.82      13.8
P-1       20    10.22      14.6
P-1       20    10.22      14.6
P1        40    10.19      15.4
P1        20    10.87      16.3
R-3       20    10.71      17.0
P3        20    10.80      19.6

The lowest of them:
P21; a 6.235, b 4.454, c 7.443, α 90.0, β 102.1, γ 90.0
Y 2a 0.765 0.950 0.559
Ga 2a 0.926 0.890 0.140
Ga 2a 0.602 0.392 0.855
B 2a 0.689 0.481 0.263
O 2a 0.684 0.157 0.263
O 2a 0.640 0.628 0.073
O 2a 0.855 0.125 0.933
O 2a 0.525 0.622 0.353
O 2a 0.900 0.619 0.350
O 2a 0.804 0.543 0.716
Y has 6 O at 2.14–2.42 Å; Ga has 5 or 6 O at 1.84–2.17 Å; B has 4 O at 1.44–1.53 Å.
